# Powder patterns and thermal motion: Ta5Sb4As5Se8N18, polymorph S11

DFT here is VASP in r²SCAN+rVV10.

The nominal charges in Ta5Sb4As5Se8N18 are Ta +5, Sb +5, As +5, Se -2 and N -3.

Conventional cell of polymorph S11 in DFT, without thermal expansion
| Space group | a (Å) | b | c | α (°) | β | γ |
| --- | --- | --- | --- | --- | --- | --- |
| P1 | 3.555 | 12.256 | 22.086 | 105.2 | 93.0 | 98.2 |

Its highest X-ray peaks from 2θ = 3.1° to 70°, simulated for a wavelength of 1.5406 Å and lines 0.12° wide, each given by the reflection that adds the most at its top
| h k l | d (Å) | 2θ (°) | Peak's height (highest = 100) |
| --- | --- | --- | --- |
| 0 0 1 | 21.225 | 4.16 | 100 |
| 0 1 −1 | 11.654 | 7.58 | 3 |
| 0 0 2 | 10.612 | 8.32 | 8 |
| 0 1 1 | 9.223 | 9.58 | 4 |
| 0 0 3 | 7.075 | 12.50 | 2 |
| 1 3 −1 | 2.465 | 36.41 | 2 |

Limits and warnings
Texture, absorption, anomalous scattering and diffuse scattering are left out.
The peaks' angles have no error bar, since the learned potential's relaxed structure is too far from DFT's for their lines to be compared.
No thermal factors or expansion could be calculated for S11, since too many of its interpolated phonons in the learned potential are imaginary.
